# More states and competing phases in DFT: SrMnAg2I8

DFT here is VASP in r²SCAN+rVV10.

S2, as DFT relaxed it:
P1; a 4.404, b 11.235, c 17.690, α 80.2, β 89.6, γ 89.2
Sr 0.674 0.744 0.756
Sr 0.168 0.720 0.064
Mn 0.175 0.749 0.507
Mn 0.689 0.733 0.308
Ag 0.154 0.352 0.880
Ag 0.494 0.111 0.920
Ag 0.639 0.066 0.650
Ag 0.901 0.385 0.209
I 0.669 0.502 0.070
I 0.176 0.599 0.881
I 0.167 0.256 0.462
I 0.662 0.868 0.936
I 0.182 0.611 0.656
I 0.670 0.904 0.543
I 0.906 0.287 0.602
I 0.168 0.971 0.749
I 0.678 0.599 0.460
I 0.173 0.881 0.352
I 0.576 0.213 0.318
I 0.660 0.286 0.793
I 0.181 0.576 0.266
I 0.669 0.866 0.159
I 0.020 0.179 0.016
I 0.280 0.188 0.173
Sr has 8 I at 3.25–3.89 Å; Mn has 6 I at 2.81–3.03 Å; Ag has 4 I at 2.76–3.07 Å; I–I contacts of 2.80–3.20 Å.

The relaxation of S2 on the coarser k-mesh, printed by the script:
step   energy/eV  volume/Å³  force/(eV/Å)  pressure/GPa  cycles
   1   -553.6199    854.072        0.3278         0.595      28
   2  -553.62455    871.257         0.335         0.289      15
   3  -553.69469    863.581         0.181          0.19      16
   4   -553.7069    857.222        0.0819         0.159      15
   5  -553.71328    866.782        0.0649        -0.045      14
   6  -553.71799    865.363        0.0425         0.008      11
   7  -553.71877    863.783        0.0175         0.006      15
   8  -553.71624    860.989        0.0356         0.045      16
   9  -553.86529    860.989        0.0822         0.005      29
  10  -553.85188    878.319         0.093        -0.327      16
  11  -553.88671    862.482        0.0365          0.03      13

VASP's OSZICAR for S2, on the final 5×2×2 k-mesh:
       N       E                     dE             d eps       ncg     rms          rms(c)
DAV:   1     0.236979115812E+04    0.23698E+04   -0.12378E+05 10485   0.166E+03
DAV:   2    -0.235001899400E+03   -0.26048E+04   -0.24695E+04 12600   0.705E+02
DAV:   3    -0.600696491158E+03   -0.36569E+03   -0.34853E+03 13485   0.238E+02
DAV:   4    -0.638925935507E+03   -0.38229E+02   -0.36125E+02 12210   0.655E+01
DAV:   5    -0.643825269616E+03   -0.48993E+01   -0.47646E+01 13815   0.257E+01
DAV:   6    -0.644357749103E+03   -0.53248E+00   -0.52507E+00  9645   0.636E+00    0.417E+01
DAV:   7    -0.559790688160E+03    0.84567E+02   -0.13392E+02 12240   0.995E+01    0.522E+01
DAV:   8    -0.551461417805E+03    0.83293E+01   -0.66648E+01 13260   0.134E+02    0.266E+01
DAV:   9    -0.552624745127E+03   -0.11633E+01   -0.71795E+00 12645   0.133E+01    0.208E+01
DAV:  10    -0.553849288714E+03   -0.12245E+01   -0.25348E+00 12525   0.159E+01    0.119E+01
DAV:  11    -0.553729754191E+03    0.11953E+00   -0.36031E+00 12690   0.237E+01    0.544E+00
DAV:  12    -0.553865727575E+03   -0.13597E+00   -0.10653E+00 13005   0.663E+00    0.478E+00
DAV:  13    -0.553873229591E+03   -0.75020E-02   -0.58172E-02 13545   0.136E+00    0.453E+00
DAV:  14    -0.553885128019E+03   -0.11898E-01   -0.39144E-02 12855   0.239E+00    0.286E+00
DAV:  15    -0.553889076680E+03   -0.39487E-02   -0.10110E-01 13155   0.342E+00    0.128E+00
DAV:  16    -0.553890547597E+03   -0.14709E-02   -0.29222E-02 13065   0.153E+00    0.867E-01
DAV:  17    -0.553888878948E+03    0.16686E-02   -0.42709E-03 12960   0.838E-01    0.664E-01
DAV:  18    -0.553887265645E+03    0.16133E-02   -0.85872E-03 12810   0.146E+00    0.364E-01
DAV:  19    -0.553887027175E+03    0.23847E-03   -0.35483E-03 13665   0.514E-01    0.224E-01
DAV:  20    -0.553886627579E+03    0.39960E-03   -0.62456E-04 12825   0.296E-01    0.193E-01
DAV:  21    -0.553886690395E+03   -0.62817E-04   -0.11030E-03 12795   0.382E-01    0.839E-02
DAV:  22    -0.553886694333E+03   -0.39383E-05   -0.26663E-04 12555   0.143E-01    0.431E-02
DAV:  23    -0.553886666019E+03    0.28314E-04   -0.31720E-05  8085   0.603E-02    0.299E-02
DAV:  24    -0.553886683161E+03   -0.17142E-04   -0.52479E-05  9105   0.573E-02    0.204E-02
DAV:  25    -0.553886678749E+03    0.44117E-05   -0.11462E-05  6180   0.433E-02
   1 F= -.55388668E+03 E0= -.55388668E+03  d E =-.322055E-14  mag=     9.9995

S4, as DFT relaxed it:
P1; a 4.458, b 17.623, c 22.240, α 98.0, β 90.3, γ 90.2
Sr 0.693 0.731 0.616
Sr 0.204 0.041 0.628
Sr 0.659 0.757 0.115
Sr 0.161 0.056 0.129
Mn 0.223 0.489 0.624
Mn 0.711 0.292 0.625
Mn 0.168 0.512 0.115
Mn 0.667 0.314 0.134
Ag 0.172 0.831 0.808
Ag 0.426 0.865 0.937
Ag 0.546 0.628 0.930
Ag 0.735 0.199 0.781
Ag 0.994 0.889 0.314
Ag 0.635 0.927 0.431
Ag 0.422 0.594 0.448
Ag 0.145 0.163 0.285
I 0.707 0.044 0.737
I 0.199 0.855 0.689
I 0.289 0.406 0.876
I 0.699 0.918 0.555
I 0.199 0.633 0.691
I 0.703 0.534 0.546
I 0.058 0.552 0.858
I 0.187 0.729 0.507
I 0.710 0.436 0.698
I 0.203 0.342 0.553
I 0.617 0.262 0.899
I 0.669 0.748 0.847
I 0.211 0.243 0.706
I 0.706 0.146 0.560
I 0.995 0.964 0.892
I 0.276 0.114 0.898
I 0.667 0.065 0.242
I 0.156 0.880 0.192
I 0.098 0.489 0.361
I 0.649 0.936 0.054
I 0.163 0.658 0.185
I 0.659 0.556 0.038
I 0.794 0.633 0.349
I 0.156 0.745 0.003
I 0.663 0.468 0.193
I 0.159 0.358 0.055
I 0.674 0.345 0.383
I 0.526 0.790 0.344
I 0.168 0.281 0.213
I 0.665 0.165 0.069
I 0.142 0.015 0.401
I 0.405 0.205 0.398
Sr has 7 or 8 I at 3.28–3.75 Å; Mn has 6 I at 2.77–3.07 Å; Ag has 4 or 5 I at 2.76–3.31 Å; I–I contacts of 2.79–3.05 Å.

The relaxation of S4 on the coarser k-mesh, printed by the script:
step    energy/eV  volume/Å³  force/(eV/Å)  pressure/GPa  cycles
   1  -1107.35558   1702.053        0.3218         0.602      26
   2   -1107.3781   1736.304        0.3252         0.218      20
   3  -1107.48257   1729.915        0.1491         0.099      16
   4  -1107.49571   1724.111        0.1148         0.062      16
   5  -1107.50525   1729.673        0.0415        -0.008      15
   6  -1107.50732   1730.422        0.0289         0.003      16

VASP's OSZICAR for S4, on the final 5×2×1 k-mesh:
       N       E                     dE             d eps       ncg     rms          rms(c)
DAV:   1     0.647045100609E+04    0.64705E+04   -0.22651E+05  8265   0.166E+03
DAV:   2     0.117918784529E+03   -0.63525E+04   -0.60498E+04 11010   0.784E+02
DAV:   3    -0.107023310266E+04   -0.11882E+04   -0.11138E+04 14205   0.353E+02
DAV:   4    -0.124904739067E+04   -0.17881E+03   -0.16384E+03 14040   0.129E+02
DAV:   5    -0.128002921131E+04   -0.30982E+02   -0.29085E+02 14325   0.662E+01
DAV:   6    -0.128667284061E+04   -0.66436E+01   -0.64091E+01 14250   0.239E+01    0.588E+01
DAV:   7    -0.111609534291E+04    0.17058E+03   -0.26636E+02 12195   0.101E+02    0.692E+01
DAV:   8    -0.110265816105E+04    0.13437E+02   -0.13277E+02 13305   0.139E+02    0.382E+01
DAV:   9    -0.110536493858E+04   -0.27068E+01   -0.17350E+01 13335   0.145E+01    0.293E+01
DAV:  10    -0.110735557785E+04   -0.19906E+01   -0.46977E+00 12705   0.159E+01    0.180E+01
DAV:  11    -0.110721861679E+04    0.13696E+00   -0.95759E+00 12795   0.304E+01    0.756E+00
DAV:  12    -0.110771779852E+04   -0.49918E+00   -0.30178E+00 13215   0.601E+00    0.661E+00
DAV:  13    -0.110773705405E+04   -0.19256E-01   -0.14473E-01 14130   0.198E+00    0.631E+00
DAV:  14    -0.110774890508E+04   -0.11851E-01   -0.44459E-02 12990   0.245E+00    0.488E+00
DAV:  15    -0.110775371604E+04   -0.48110E-02   -0.22754E-01 12090   0.347E+00    0.161E+00
DAV:  16    -0.110776160870E+04   -0.78927E-02   -0.93513E-02 13650   0.124E+00    0.132E+00
DAV:  17    -0.110775860415E+04    0.30046E-02   -0.10105E-02 13320   0.703E-01    0.958E-01
DAV:  18    -0.110775693193E+04    0.16722E-02   -0.65117E-03 13320   0.725E-01    0.662E-01
DAV:  19    -0.110775336546E+04    0.35665E-02   -0.78387E-03 12510   0.140E+00    0.306E-01
DAV:  20    -0.110775363957E+04   -0.27410E-03   -0.72326E-03 13080   0.291E-01    0.281E-01
DAV:  21    -0.110775303222E+04    0.60735E-03   -0.91808E-04 13305   0.245E-01    0.180E-01
DAV:  22    -0.110775302374E+04    0.84750E-05   -0.76706E-04 13035   0.205E-01    0.115E-01
DAV:  23    -0.110775294481E+04    0.78932E-04   -0.21276E-04 12315   0.807E-02    0.803E-02
DAV:  24    -0.110775287908E+04    0.65731E-04   -0.12908E-04  9435   0.594E-02    0.532E-02
DAV:  25    -0.110775285776E+04    0.21317E-04   -0.10508E-04  8490   0.431E-02    0.278E-02
DAV:  26    -0.110775285642E+04    0.13367E-05   -0.39175E-05  6600   0.396E-02
   1 F= -.11077529E+04 E0= -.11077529E+04  d E =-.121536E-12  mag=    20.0005

S5, as DFT relaxed it:
P1; a 4.462, b 19.199, c 22.379, α 64.7, β 88.9, γ 89.8
Sr 0.835 0.753 0.255
Sr 0.343 0.061 0.612
Sr 0.837 0.752 0.755
Sr 0.344 0.060 0.112
Mn 0.364 0.509 0.384
Mn 0.844 0.310 0.490
Mn 0.371 0.508 0.884
Mn 0.850 0.309 0.990
Ag 0.152 0.897 0.379
Ag 0.810 0.937 0.479
Ag 0.546 0.603 0.664
Ag 0.304 0.166 0.721
Ag 0.168 0.896 0.880
Ag 0.826 0.934 0.979
Ag 0.563 0.606 0.161
Ag 0.305 0.166 0.221
I 0.838 0.068 0.722
I 0.329 0.881 0.265
I 0.234 0.499 0.627
I 0.844 0.935 0.103
I 0.335 0.658 0.375
I 0.851 0.551 0.284
I 0.933 0.644 0.544
I 0.339 0.746 0.150
I 0.840 0.463 0.480
I 0.346 0.358 0.391
I 0.836 0.355 0.720
I 0.679 0.800 0.460
I 0.337 0.272 0.586
I 0.852 0.161 0.495
I 0.333 0.022 0.904
I 0.569 0.216 0.807
I 0.837 0.068 0.222
I 0.330 0.880 0.765
I 0.246 0.498 0.128
I 0.844 0.936 0.603
I 0.338 0.657 0.875
I 0.855 0.551 0.784
I 0.946 0.642 0.045
I 0.341 0.746 0.650
I 0.845 0.462 0.981
I 0.350 0.357 0.891
I 0.839 0.355 0.220
I 0.691 0.798 0.960
I 0.341 0.271 0.086
I 0.855 0.160 0.995
I 0.319 0.023 0.403
I 0.569 0.216 0.306
Sr has 8 I at 3.26–3.83 Å; Mn has 6 I at 2.79–3.10 Å; Ag has 4 I at 2.76–3.09 Å; I–I contacts of 2.80–3.19 Å.

The relaxation of S5 on the coarser k-mesh, printed by the script:
step    energy/eV  volume/Å³  force/(eV/Å)  pressure/GPa  cycles
   1  -1107.42509   1710.552        0.3589         0.565      27
   2  -1107.44456   1744.966        0.3593         0.196      23
   3  -1107.55153   1737.021        0.1056         0.044      15
   4  -1107.56521    1732.43        0.0865        -0.011      16
   5  -1107.56813   1729.917        0.1071        -0.041      18
   6  -1107.57213   1729.785         0.117        -0.067      17
   7  -1107.58425    1733.32        0.0977        -0.074      16
   8  -1107.59139   1734.645        0.0621        -0.048      17
   9  -1107.59779   1733.136        0.0277        -0.011      16

VASP's OSZICAR for S5, on the final 5×2×1 k-mesh:
       N       E                     dE             d eps       ncg     rms          rms(c)
DAV:   1     0.646240820859E+04    0.64624E+04   -0.22664E+05  8295   0.166E+03
DAV:   2     0.107024853440E+03   -0.63554E+04   -0.60447E+04 11055   0.783E+02
DAV:   3    -0.107475767169E+04   -0.11818E+04   -0.11097E+04 14205   0.352E+02
DAV:   4    -0.124984362636E+04   -0.17509E+03   -0.16052E+03 14085   0.127E+02
DAV:   5    -0.128015546856E+04   -0.30312E+02   -0.28468E+02 14340   0.650E+01
DAV:   6    -0.128671637002E+04   -0.65609E+01   -0.63258E+01 14280   0.235E+01    0.588E+01
DAV:   7    -0.111596506740E+04    0.17075E+03   -0.28141E+02 12195   0.101E+02    0.688E+01
DAV:   8    -0.110259987670E+04    0.13365E+02   -0.12744E+02 13305   0.137E+02    0.383E+01
DAV:   9    -0.110531646009E+04   -0.27166E+01   -0.17179E+01 13110   0.145E+01    0.293E+01
DAV:  10    -0.110737263396E+04   -0.20562E+01   -0.48368E+00 12660   0.162E+01    0.177E+01
DAV:  11    -0.110721328276E+04    0.15935E+00   -0.94810E+00 12870   0.299E+01    0.772E+00
DAV:  12    -0.110773917551E+04   -0.52589E+00   -0.29442E+00 13350   0.656E+00    0.634E+00
DAV:  13    -0.110775452474E+04   -0.15349E-01   -0.13967E-01 14190   0.193E+00    0.613E+00
DAV:  14    -0.110776108311E+04   -0.65584E-02   -0.32817E-02 13185   0.231E+00    0.519E+00
DAV:  15    -0.110775868996E+04    0.23932E-02   -0.14502E-01 12120   0.287E+00    0.212E+00
DAV:  16    -0.110777255282E+04   -0.13863E-01   -0.10466E-01 13335   0.137E+00    0.178E+00
DAV:  17    -0.110776774607E+04    0.48068E-02   -0.18328E-02 12855   0.116E+00    0.109E+00
DAV:  18    -0.110776690463E+04    0.84144E-03   -0.13848E-02 13845   0.692E-01    0.730E-01
DAV:  19    -0.110776381318E+04    0.30914E-02   -0.66339E-03 12420   0.137E+00    0.345E-01
DAV:  20    -0.110776415283E+04   -0.33965E-03   -0.52869E-03 12705   0.241E-01    0.215E-01
DAV:  21    -0.110776345441E+04    0.69843E-03   -0.11749E-03 13590   0.258E-01    0.130E-01
DAV:  22    -0.110776331454E+04    0.13987E-03   -0.71571E-04 12405   0.884E-02    0.993E-02
DAV:  23    -0.110776319596E+04    0.11858E-03   -0.12490E-04  9480   0.680E-02    0.676E-02
DAV:  24    -0.110776314521E+04    0.50753E-04   -0.24208E-04 11520   0.538E-02    0.353E-02
DAV:  25    -0.110776313117E+04    0.14038E-04   -0.32178E-05  7005   0.584E-02
   1 F= -.11077631E+04 E0= -.11077631E+04  d E =-.557844E-22  mag=    20.0016

S6, as DFT relaxed it:
P1; a 4.468, b 11.150, c 35.131, α 81.5, β 90.0, γ 90.0
Sr 0.391 0.889 0.383
Sr 0.891 0.246 0.026
Sr 0.391 0.376 0.875
Sr 0.892 0.761 0.535
Mn 0.897 0.006 0.255
Mn 0.397 0.129 0.155
Mn 0.865 0.513 0.754
Mn 0.365 0.623 0.656
Ag 0.927 0.224 0.446
Ag 0.534 0.434 0.464
Ag 0.410 0.632 0.329
Ag 0.910 0.503 0.080
Ag 0.033 0.702 0.946
Ag 0.427 0.912 0.963
Ag 0.650 0.111 0.802
Ag 0.151 0.025 0.607
I 0.389 0.471 0.031
I 0.891 0.974 0.444
I 0.913 0.515 0.239
I 0.395 0.675 0.470
I 0.891 0.064 0.330
I 0.396 0.832 0.271
I 0.192 0.417 0.308
I 0.890 0.664 0.378
I 0.399 0.181 0.232
I 0.899 0.955 0.177
I 0.412 0.620 0.170
I 0.423 0.317 0.399
I 0.896 0.304 0.138
I 0.390 0.072 0.079
I 0.923 0.819 0.011
I 0.692 0.718 0.101
I 0.394 0.975 0.538
I 0.894 0.461 0.939
I 0.977 0.008 0.744
I 0.390 0.162 0.965
I 0.885 0.571 0.828
I 0.382 0.337 0.775
I 0.256 0.905 0.815
I 0.893 0.161 0.871
I 0.384 0.686 0.731
I 0.884 0.451 0.679
I 0.477 0.129 0.666
I 0.507 0.803 0.896
I 0.882 0.799 0.635
I 0.387 0.565 0.581
I 0.008 0.334 0.513
I 0.756 0.231 0.595
Sr has 7 or 8 I at 3.28–3.68 Å; Mn has 6 I at 2.78–3.05 Å; Ag has 4 I at 2.78–3.04 Å; I–I contacts of 2.80–3.12 Å.

The relaxation of S6 on the coarser k-mesh, printed by the script:
step    energy/eV  volume/Å³  force/(eV/Å)  pressure/GPa  cycles
   1  -1107.31106   1713.116        0.4011         0.561      26
   2  -1107.31458    1747.58        0.3989         0.254      16
   3  -1107.45818    1733.26         0.146          0.12      15
   4  -1107.47837   1721.745        0.1039         0.064      14
   5  -1107.48935    1732.91        0.0364        -0.044      15
   6  -1107.49364   1730.963        0.0256         -0.02      17

VASP's OSZICAR for S6, on the final 5×2×1 k-mesh:
       N       E                     dE             d eps       ncg     rms          rms(c)
DAV:   1     0.656039434777E+04    0.65604E+04   -0.22582E+05  8190   0.166E+03
DAV:   2     0.159382561322E+03   -0.64010E+04   -0.60882E+04 10935   0.785E+02
DAV:   3    -0.106112059699E+04   -0.12205E+04   -0.11454E+04 14145   0.357E+02
DAV:   4    -0.124803798591E+04   -0.18692E+03   -0.17163E+03 14100   0.135E+02
DAV:   5    -0.128029022657E+04   -0.32252E+02   -0.30407E+02 14190   0.655E+01
DAV:   6    -0.128720192869E+04   -0.69117E+01   -0.66740E+01 14400   0.248E+01    0.586E+01
DAV:   7    -0.111589820604E+04    0.17130E+03   -0.25189E+02 12240   0.101E+02    0.673E+01
DAV:   8    -0.110282099965E+04    0.13077E+02   -0.13297E+02 13290   0.138E+02    0.378E+01
DAV:   9    -0.110516593153E+04   -0.23449E+01   -0.17229E+01 13350   0.142E+01    0.296E+01
DAV:  10    -0.110725071872E+04   -0.20848E+01   -0.44966E+00 12645   0.150E+01    0.186E+01
DAV:  11    -0.110694467724E+04    0.30604E+00   -0.10320E+01 12780   0.310E+01    0.826E+00
DAV:  12    -0.110760125032E+04   -0.65657E+00   -0.34916E+00 13275   0.770E+00    0.681E+00
DAV:  13    -0.110763187873E+04   -0.30628E-01   -0.17969E-01 14295   0.233E+00    0.657E+00
DAV:  14    -0.110766848511E+04   -0.36606E-01   -0.29540E-02 13020   0.178E+00    0.551E+00
DAV:  15    -0.110771660789E+04   -0.48123E-01   -0.28387E-01 11955   0.441E+00    0.196E+00
DAV:  16    -0.110773415603E+04   -0.17548E-01   -0.16079E-01 13350   0.165E+00    0.156E+00
DAV:  17    -0.110772719661E+04    0.69594E-02   -0.11990E-02 13215   0.120E+00    0.123E+00
DAV:  18    -0.110772476433E+04    0.24323E-02   -0.19278E-02 13215   0.128E+00    0.818E-01
DAV:  19    -0.110772264510E+04    0.21192E-02   -0.11350E-02 12945   0.140E+00    0.425E-01
DAV:  20    -0.110772178173E+04    0.86337E-03   -0.77899E-03 13755   0.632E-01    0.263E-01
DAV:  21    -0.110772126118E+04    0.52055E-03   -0.16065E-03 13080   0.275E-01    0.238E-01
DAV:  22    -0.110772109438E+04    0.16681E-03   -0.43275E-04 13215   0.124E-01    0.188E-01
DAV:  23    -0.110772083930E+04    0.25507E-03   -0.54844E-04 12540   0.165E-01    0.639E-02
DAV:  24    -0.110772073894E+04    0.10036E-03   -0.28789E-04 11760   0.720E-02    0.411E-02
DAV:  25    -0.110772070927E+04    0.29674E-04   -0.20804E-05  6165   0.523E-02    0.285E-02
DAV:  26    -0.110772069373E+04    0.15538E-04   -0.77975E-05  7980   0.584E-02    0.194E-02
DAV:  27    -0.110772071880E+04   -0.25069E-04   -0.53865E-05  7005   0.469E-02    0.200E-02
DAV:  28    -0.110772073755E+04   -0.18750E-04   -0.29821E-05  5940   0.351E-02    0.155E-02
DAV:  29    -0.110772074572E+04   -0.81718E-05   -0.11109E-05  5520   0.296E-02
   1 F= -.11077207E+04 E0= -.11077207E+04  d E =-.375598E-20  mag=    20.0007

S7, as DFT relaxed it:
P1; a 4.415, b 11.232, c 17.701, α 80.1, β 89.5, γ 89.2
Sr 0.833 0.262 0.248
Sr 0.342 0.285 0.940
Mn 0.362 0.274 0.492
Mn 0.838 0.290 0.691
Ag 0.168 0.655 0.103
Ag 0.820 0.894 0.063
Ag 0.561 0.928 0.394
Ag 0.314 0.607 0.834
I 0.839 0.513 0.932
I 0.329 0.411 0.120
I 0.239 0.752 0.501
I 0.843 0.142 0.065
I 0.335 0.408 0.343
I 0.848 0.118 0.450
I 0.942 0.730 0.356
I 0.335 0.045 0.254
I 0.839 0.423 0.537
I 0.343 0.140 0.644
I 0.836 0.796 0.644
I 0.689 0.720 0.199
I 0.336 0.445 0.728
I 0.849 0.152 0.840
I 0.328 0.830 0.976
I 0.575 0.829 0.784
Sr has 8 I at 3.26–3.87 Å; Mn has 6 I at 2.80–3.06 Å; Ag has 4 I at 2.76–3.05 Å; I–I contacts of 2.80–3.19 Å.

The relaxation of S7 on the coarser k-mesh, printed by the script:
step   energy/eV  volume/Å³  force/(eV/Å)  pressure/GPa  cycles
   1   -553.5751    855.971        0.2914         0.593      25
   2  -553.58038    873.188        0.2931         0.291      16
   3  -553.64506    867.674        0.1852         0.157      16
   4  -553.67027    860.153        0.0833          0.15      16
   5  -553.68421    862.002        0.0752         0.053      14
   6  -553.69414     862.85        0.1116        -0.003      16
   7  -553.69703    863.788        0.1515        -0.034      14
   8   -553.7009    870.448        0.1169        -0.179      18
   9  -553.70476    867.867        0.0803        -0.117      16
  10  -553.70668    865.542        0.0875        -0.064      14
  11  -553.70701    862.586        0.1086        -0.018      15
  12  -553.71297    863.234        0.0522         0.008      14
  13  -553.71632     864.65        0.0354        -0.027      15
  14  -553.86516    864.649        0.0915         -0.06      25
  15  -553.84596    847.467        0.1084         0.298      16
  16  -553.88553    863.531        0.0407          0.01      15
  17  -553.88886    864.428        0.0241        -0.011      14

VASP's OSZICAR for S7, on the final 5×2×2 k-mesh:
       N       E                     dE             d eps       ncg     rms          rms(c)
DAV:   1     0.232808873720E+04    0.23281E+04   -0.12442E+05 10650   0.166E+03
DAV:   2    -0.244762667445E+03   -0.25729E+04   -0.24368E+04 12780   0.701E+02
DAV:   3    -0.602529045054E+03   -0.35777E+03   -0.34151E+03 13515   0.237E+02
DAV:   4    -0.639015206276E+03   -0.36486E+02   -0.34334E+02 12090   0.638E+01
DAV:   5    -0.643785438084E+03   -0.47702E+01   -0.46455E+01 13890   0.256E+01
DAV:   6    -0.644293173773E+03   -0.50774E+00   -0.49989E+00  9660   0.617E+00    0.417E+01
DAV:   7    -0.559802018635E+03    0.84491E+02   -0.13753E+02 12225   0.995E+01    0.521E+01
DAV:   8    -0.551459628169E+03    0.83424E+01   -0.68187E+01 13290   0.134E+02    0.267E+01
DAV:   9    -0.552636133600E+03   -0.11765E+01   -0.70387E+00 12645   0.132E+01    0.208E+01
DAV:  10    -0.553843351424E+03   -0.12072E+01   -0.26050E+00 12540   0.160E+01    0.117E+01
DAV:  11    -0.553713190737E+03    0.13016E+00   -0.37108E+00 12705   0.242E+01    0.542E+00
DAV:  12    -0.553871134093E+03   -0.15794E+00   -0.10513E+00 12840   0.582E+00    0.467E+00
DAV:  13    -0.553877704582E+03   -0.65705E-02   -0.57812E-02 13500   0.129E+00    0.448E+00
DAV:  14    -0.553887612551E+03   -0.99080E-02   -0.34960E-02 12990   0.240E+00    0.306E+00
DAV:  15    -0.553889674133E+03   -0.20616E-02   -0.10372E-01 12900   0.365E+00    0.145E+00
DAV:  16    -0.553893462924E+03   -0.37888E-02   -0.33423E-02 12690   0.141E+00    0.105E+00
DAV:  17    -0.553891223551E+03    0.22394E-02   -0.43673E-03 12795   0.909E-01    0.825E-01
DAV:  18    -0.553889618057E+03    0.16055E-02   -0.10564E-02 12585   0.141E+00    0.461E-01
DAV:  19    -0.553889355202E+03    0.26286E-03   -0.39855E-03 13440   0.516E-01    0.244E-01
DAV:  20    -0.553888952885E+03    0.40232E-03   -0.79318E-04 13170   0.338E-01    0.201E-01
DAV:  21    -0.553888896066E+03    0.56818E-04   -0.11497E-03 12765   0.375E-01    0.126E-01
DAV:  22    -0.553888835861E+03    0.60206E-04   -0.45335E-04 13245   0.115E-01    0.506E-02
DAV:  23    -0.553888831580E+03    0.42807E-05   -0.39025E-05  9060   0.846E-02
   1 F= -.55388883E+03 E0= -.55388883E+03  d E =-.125600E-97  mag=    10.0004

S9, as DFT relaxed it:
P1; a 4.410, b 11.158, c 17.660, α 82.9, β 89.8, γ 88.3
Sr 0.672 0.753 0.754
Sr 0.175 0.726 0.060
Mn 0.177 0.757 0.510
Mn 0.686 0.743 0.311
Ag 0.157 0.362 0.852
Ag 0.428 0.108 0.877
Ag 0.544 0.123 0.638
Ag 0.728 0.431 0.216
I 0.689 0.510 0.061
I 0.182 0.603 0.873
I 0.253 0.244 0.424
I 0.657 0.873 0.937
I 0.183 0.613 0.651
I 0.663 0.909 0.556
I 0.029 0.275 0.572
I 0.160 0.979 0.749
I 0.685 0.606 0.457
I 0.167 0.890 0.359
I 0.575 0.201 0.277
I 0.660 0.291 0.765
I 0.189 0.578 0.264
I 0.672 0.864 0.163
I 0.975 0.193 0.979
I 0.247 0.195 0.129
Sr has 8 I at 3.26–3.79 Å; Mn has 6 I at 2.79–3.08 Å; Ag has 4 or 5 I at 2.76–3.25 Å; I–I contacts of 2.86–3.03 Å.

The relaxation of S9 on the coarser k-mesh, printed by the script:
step   energy/eV  volume/Å³  force/(eV/Å)  pressure/GPa  cycles
   1  -553.58994    853.132        0.1953         0.598      29
   2  -553.61737    870.306        0.1986         0.228      15
   3  -553.65545    871.514        0.0984         0.032      15
   4  -553.66317    869.785        0.0507         0.007      16
   5  -553.66756    868.821         0.102        -0.015      15
   6  -553.67323    868.488        0.0687        -0.007      14
   7  -553.67907    869.207        0.0693        -0.019      16
   8  -553.68588    869.286        0.0889        -0.028      14
   9  -553.69231    868.393        0.0943         -0.03      14
  10  -553.69477    866.786        0.0705         0.034      14
  11  -553.70006    863.952        0.0732         0.078      14
  12  -553.70777    863.086        0.0484         0.053      15
  13  -553.70619    862.015        0.0911         0.029      14
  14  -553.71141    864.026        0.0427        -0.001      15
  15  -553.71243    863.807         0.034        -0.021      14
  16  -553.85939    863.807        0.0959        -0.069      30
  17  -553.84201    846.638        0.1065         0.317      16
  18   -553.8823    861.916        0.0368         0.006      16

VASP's OSZICAR for S9, on the final 5×2×2 k-mesh:
       N       E                     dE             d eps       ncg     rms          rms(c)
DAV:   1     0.234749031508E+04    0.23475E+04   -0.12415E+05 10605   0.166E+03
DAV:   2    -0.236843220204E+03   -0.25843E+04   -0.24452E+04 12600   0.702E+02
DAV:   3    -0.600518586042E+03   -0.36368E+03   -0.34734E+03 13470   0.239E+02
DAV:   4    -0.638633092699E+03   -0.38115E+02   -0.35855E+02 12330   0.650E+01
DAV:   5    -0.643490384145E+03   -0.48573E+01   -0.47308E+01 13800   0.250E+01
DAV:   6    -0.644012368077E+03   -0.52198E+00   -0.51319E+00 10185   0.604E+00    0.418E+01
DAV:   7    -0.560228861825E+03    0.83784E+02   -0.13962E+02 12240   0.981E+01    0.541E+01
DAV:   8    -0.551370344185E+03    0.88585E+01   -0.69131E+01 13185   0.135E+02    0.268E+01
DAV:   9    -0.552643036353E+03   -0.12727E+01   -0.72745E+00 12660   0.135E+01    0.209E+01
DAV:  10    -0.553877730614E+03   -0.12347E+01   -0.24845E+00 12450   0.155E+01    0.119E+01
DAV:  11    -0.553764573087E+03    0.11316E+00   -0.35618E+00 12780   0.234E+01    0.521E+00
DAV:  12    -0.553877525281E+03   -0.11295E+00   -0.10394E+00 12630   0.666E+00    0.469E+00
DAV:  13    -0.553882915030E+03   -0.53897E-02   -0.65458E-02 13695   0.149E+00    0.449E+00
DAV:  14    -0.553884976415E+03   -0.20614E-02   -0.40005E-02 12900   0.233E+00    0.277E+00
DAV:  15    -0.553883204325E+03    0.17721E-02   -0.10745E-01 13095   0.407E+00    0.152E+00
DAV:  16    -0.553885995184E+03   -0.27909E-02   -0.35811E-02 12720   0.148E+00    0.100E+00
DAV:  17    -0.553884511656E+03    0.14835E-02   -0.41537E-03 13200   0.743E-01    0.791E-01
DAV:  18    -0.553882709020E+03    0.18026E-02   -0.10505E-02 12735   0.143E+00    0.417E-01
DAV:  19    -0.553882748272E+03   -0.39252E-04   -0.36590E-03 12330   0.349E-01    0.235E-01
DAV:  20    -0.553882184341E+03    0.56393E-03   -0.11360E-03 12885   0.354E-01    0.217E-01
DAV:  21    -0.553882285183E+03   -0.10084E-03   -0.14571E-03 12660   0.352E-01    0.117E-01
DAV:  22    -0.553882277719E+03    0.74646E-05   -0.37595E-04 13965   0.157E-01    0.633E-02
DAV:  23    -0.553882256241E+03    0.21478E-04   -0.50380E-05  9195   0.102E-01    0.423E-02
DAV:  24    -0.553882253374E+03    0.28665E-05   -0.72696E-05 10695   0.658E-02    0.306E-02
DAV:  25    -0.553882258145E+03   -0.47709E-05   -0.85394E-06  5910   0.454E-02
   1 F= -.55388226E+03 E0= -.55388226E+03  d E =-.350550E-18  mag=     9.9984

S10, as DFT relaxed it:
P1; a 4.406, b 11.171, c 17.666, α 83.2, β 89.8, γ 88.4
Sr 0.851 0.754 0.754
Sr 0.352 0.728 0.060
Mn 0.355 0.756 0.510
Mn 0.867 0.740 0.312
Ag 0.339 0.367 0.849
Ag 0.610 0.110 0.876
Ag 0.723 0.124 0.638
Ag 0.904 0.429 0.215
I 0.866 0.512 0.061
I 0.359 0.607 0.874
I 0.433 0.242 0.423
I 0.835 0.875 0.938
I 0.361 0.613 0.652
I 0.841 0.908 0.557
I 0.211 0.274 0.571
I 0.339 0.980 0.749
I 0.863 0.604 0.457
I 0.347 0.888 0.360
I 0.752 0.199 0.276
I 0.842 0.292 0.764
I 0.365 0.576 0.265
I 0.849 0.863 0.165
I 0.157 0.198 0.977
I 0.425 0.195 0.127
Sr has 8 I at 3.26–3.81 Å; Mn has 6 I at 2.79–3.10 Å; Ag has 4 or 5 I at 2.76–3.24 Å; I–I contacts of 2.86–3.03 Å.

The relaxation of S10 on the coarser k-mesh, printed by the script:
step   energy/eV  volume/Å³  force/(eV/Å)  pressure/GPa  cycles
   1  -553.60775     851.99        0.1627         0.628      26
   2  -553.63158    869.136        0.1574         0.228      16
   3  -553.67426    868.285        0.1076         0.101      15
   4  -553.68579    867.153        0.0805         0.062      16
   5  -553.69217    866.429        0.0917         0.003      14
   6  -553.69345    867.233        0.0926        -0.055      14
   7  -553.69919    866.904        0.0741        -0.022      17
   8   -553.7034    865.989        0.1071        -0.003      16
   9  -553.70697    864.344        0.1028         0.013      14
  10  -553.71112    863.976        0.0301         0.024      12
  11   -553.8646    863.976        0.0896        -0.036      30
  12  -553.84555    846.805        0.0932         0.325      22
  13  -553.88214    862.975        0.0373         0.002      16

VASP's OSZICAR for S10, on the final 5×2×2 k-mesh:
       N       E                     dE             d eps       ncg     rms          rms(c)
DAV:   1     0.232558614597E+04    0.23256E+04   -0.12431E+05 10635   0.166E+03
DAV:   2    -0.245906708514E+03   -0.25715E+04   -0.24385E+04 12705   0.697E+02
DAV:   3    -0.601166037951E+03   -0.35526E+03   -0.33944E+03 13395   0.237E+02
DAV:   4    -0.638806474454E+03   -0.37640E+02   -0.35511E+02 12405   0.653E+01
DAV:   5    -0.643430731187E+03   -0.46243E+01   -0.44976E+01 13560   0.248E+01
DAV:   6    -0.643975968288E+03   -0.54524E+00   -0.53684E+00 10095   0.661E+00    0.417E+01
DAV:   7    -0.560231704004E+03    0.83744E+02   -0.14005E+02 12225   0.980E+01    0.539E+01
DAV:   8    -0.551373062941E+03    0.88586E+01   -0.69503E+01 13275   0.135E+02    0.267E+01
DAV:   9    -0.552638503793E+03   -0.12654E+01   -0.72523E+00 12510   0.135E+01    0.208E+01
DAV:  10    -0.553873737311E+03   -0.12352E+01   -0.24791E+00 12465   0.156E+01    0.119E+01
DAV:  11    -0.553754881894E+03    0.11886E+00   -0.35929E+00 12705   0.235E+01    0.525E+00
DAV:  12    -0.553878717418E+03   -0.12384E+00   -0.10645E+00 12975   0.680E+00    0.463E+00
DAV:  13    -0.553883109640E+03   -0.43922E-02   -0.61635E-02 13470   0.140E+00    0.445E+00
DAV:  14    -0.553886586116E+03   -0.34765E-02   -0.33452E-02 13095   0.210E+00    0.307E+00
DAV:  15    -0.553881568241E+03    0.50179E-02   -0.10185E-01 13050   0.427E+00    0.157E+00
DAV:  16    -0.553886312323E+03   -0.47441E-02   -0.38610E-02 12180   0.122E+00    0.113E+00
DAV:  17    -0.553884407452E+03    0.19049E-02   -0.51111E-03 12780   0.966E-01    0.867E-01
DAV:  18    -0.553882855499E+03    0.15520E-02   -0.10113E-02 12990   0.129E+00    0.507E-01
DAV:  19    -0.553882700735E+03    0.15476E-03   -0.37450E-03 13455   0.385E-01    0.260E-01
DAV:  20    -0.553882119390E+03    0.58135E-03   -0.83966E-04 12990   0.333E-01    0.204E-01
DAV:  21    -0.553882152651E+03   -0.33261E-04   -0.15522E-03 12960   0.451E-01    0.126E-01
DAV:  22    -0.553882111435E+03    0.41215E-04   -0.32824E-04 11175   0.106E-01    0.712E-02
DAV:  23    -0.553882104405E+03    0.70302E-05   -0.78464E-05 11955   0.111E-01    0.434E-02
DAV:  24    -0.553882097525E+03    0.68799E-05   -0.23073E-05  7350   0.592E-02
   1 F= -.55388210E+03 E0= -.55388210E+03  d E =-.927729E-23  mag=     9.9986

S12, as DFT relaxed it:
P1; a 4.461, b 19.796, c 21.758, α 115.5, β 90.8, γ 90.2
Sr 0.622 0.006 0.247
Sr 0.126 0.669 0.604
Sr 0.627 0.500 0.744
Sr 0.124 0.172 0.103
Mn 0.133 0.885 0.370
Mn 0.647 0.793 0.476
Mn 0.135 0.384 0.870
Mn 0.655 0.296 0.981
Ag 0.124 0.241 0.394
Ag 0.396 0.386 0.506
Ag 0.477 0.257 0.622
Ag 0.679 0.898 0.683
Ag 0.084 0.718 0.893
Ag 0.387 0.893 0.010
Ag 0.450 0.761 0.125
Ag 0.858 0.406 0.210
I 0.633 0.775 0.712
I 0.128 0.137 0.259
I 0.208 0.093 0.674
I 0.616 0.038 0.091
I 0.128 0.025 0.370
I 0.617 0.833 0.269
I 0.980 0.151 0.582
I 0.113 0.893 0.138
I 0.633 0.933 0.473
I 0.126 0.744 0.377
I 0.518 0.041 0.770
I 0.626 0.239 0.474
I 0.135 0.847 0.582
I 0.627 0.656 0.483
I 0.949 0.388 0.409
I 0.194 0.963 0.844
I 0.626 0.277 0.213
I 0.131 0.632 0.756
I 0.205 0.594 0.168
I 0.612 0.534 0.589
I 0.132 0.524 0.868
I 0.621 0.332 0.769
I 0.956 0.654 0.081
I 0.121 0.387 0.634
I 0.636 0.434 0.973
I 0.129 0.246 0.880
I 0.547 0.543 0.263
I 0.596 0.743 0.979
I 0.141 0.349 0.083
I 0.625 0.156 0.983
I 0.948 0.875 0.909
I 0.222 0.470 0.338
Sr has 8 I at 3.25–3.76 Å; Mn has 6 I at 2.78–3.12 Å; Ag has 4 or 5 I at 2.74–3.28 Å; I–I contacts of 2.85–3.06 Å.

The relaxation of S12 on the coarser k-mesh, printed by the script:
step    energy/eV  volume/Å³  force/(eV/Å)  pressure/GPa  cycles
   1  -1107.41192   1702.229        0.2638         0.592      27
   2  -1107.45311   1736.488         0.266          0.17      19
   3    -1107.526   1733.442        0.1188         0.086      18
   4  -1107.54641   1733.101        0.0965        -0.001      15
   5  -1107.54588   1732.391        0.1311        -0.053      19
   6  -1107.55386   1735.552         0.104         -0.05      16
   7  -1107.55552   1737.024        0.0666        -0.056      19
   8  -1107.56046   1735.687         0.081         -0.05      16
   9  -1107.56042   1735.687         0.058        -0.041      27
  10  -1107.52193   1701.188        0.0686         0.322      13
  11  -1107.57167   1733.818        0.0357        -0.011      14

VASP's OSZICAR for S12, on the final 5×2×2 k-mesh:
       N       E                     dE             d eps       ncg     rms          rms(c)
DAV:   1     0.674329235239E+04    0.67433E+04   -0.22238E+05 15416   0.170E+03
DAV:   2     0.125353156415E+03   -0.66179E+04   -0.63181E+04 19900   0.728E+02
DAV:   3    -0.989477998899E+03   -0.11148E+04   -0.10574E+04 27812   0.406E+02
DAV:   4    -0.119476170445E+04   -0.20528E+03   -0.18929E+03 27792   0.172E+02
DAV:   5    -0.125265062210E+04   -0.57889E+02   -0.53263E+02 28024   0.111E+02
DAV:   6    -0.127420525330E+04   -0.21555E+02   -0.20340E+02 27952   0.580E+01    0.638E+01
DAV:   7    -0.110383457420E+04    0.17037E+03   -0.38189E+02 25488   0.112E+02    0.531E+01
DAV:   8    -0.110217848275E+04    0.16561E+01   -0.11664E+02 26256   0.141E+02    0.351E+01
DAV:   9    -0.110578004691E+04   -0.36016E+01   -0.29704E+01 27224   0.234E+01    0.257E+01
DAV:  10    -0.110739296540E+04   -0.16129E+01   -0.78697E+00 25392   0.257E+01    0.150E+01
DAV:  11    -0.110737609432E+04    0.16871E-01   -0.87405E+00 24912   0.352E+01    0.806E+00
DAV:  12    -0.110763096776E+04   -0.25487E+00   -0.33622E+00 25768   0.116E+01    0.592E+00
DAV:  13    -0.110772916352E+04   -0.98196E-01   -0.64997E-01 27392   0.517E+00    0.546E+00
DAV:  14    -0.110775139361E+04   -0.22230E-01   -0.56340E-02 27568   0.236E+00    0.464E+00
DAV:  15    -0.110774239845E+04    0.89952E-02   -0.15218E-01 23144   0.538E+00    0.227E+00
DAV:  16    -0.110776137148E+04   -0.18973E-01   -0.20233E-01 25992   0.201E+00    0.132E+00
DAV:  17    -0.110775524539E+04    0.61261E-02   -0.16000E-02 26608   0.123E+00    0.118E+00
DAV:  18    -0.110774630779E+04    0.89376E-02   -0.15139E-02 23736   0.154E+00    0.890E-01
DAV:  19    -0.110774276617E+04    0.35416E-02   -0.27058E-02 25768   0.151E+00    0.585E-01
DAV:  20    -0.110774170996E+04    0.10562E-02   -0.56829E-03 25592   0.690E-01    0.342E-01
DAV:  21    -0.110774098332E+04    0.72663E-03   -0.32195E-03 26304   0.361E-01    0.193E-01
DAV:  22    -0.110774052911E+04    0.45422E-03   -0.24536E-03 24920   0.308E-01    0.221E-01
DAV:  23    -0.110774034102E+04    0.18809E-03   -0.76107E-04 22544   0.286E-01    0.136E-01
DAV:  24    -0.110774036390E+04   -0.22880E-04   -0.55011E-04 23104   0.117E-01    0.898E-02
DAV:  25    -0.110774036237E+04    0.15274E-05   -0.16422E-05 10848   0.534E-02
   1 F= -.11077404E+04 E0= -.11077404E+04  d E =-.207290E-97  mag=    20.0017

S13, as DFT relaxed it:
P1; a 8.813, b 11.129, c 17.756, α 98.6, β 90.3, γ 90.3
Sr 0.660 0.748 0.240
Sr 0.910 0.726 0.940
Sr 0.161 0.747 0.251
Sr 0.412 0.726 0.941
Mn 0.922 0.756 0.492
Mn 0.661 0.731 0.691
Mn 0.402 0.754 0.493
Mn 0.161 0.729 0.692
Ag 0.946 0.352 0.112
Ag 0.691 0.139 0.079
Ag 0.679 0.062 0.349
Ag 0.922 0.409 0.838
Ag 0.457 0.347 0.119
Ag 0.363 0.087 0.124
Ag 0.017 0.102 0.130
Ag 0.422 0.408 0.837
I 0.658 0.498 0.937
I 0.912 0.602 0.120
I 0.932 0.255 0.519
I 0.664 0.875 0.066
I 0.903 0.615 0.346
I 0.664 0.909 0.458
I 0.572 0.295 0.388
I 0.918 0.977 0.253
I 0.662 0.603 0.541
I 0.917 0.883 0.646
I 0.647 0.227 0.658
I 0.701 0.312 0.219
I 0.909 0.573 0.732
I 0.659 0.862 0.841
I 0.945 0.171 0.984
I 0.790 0.185 0.794
I 0.158 0.499 0.936
I 0.408 0.599 0.121
I 0.426 0.263 0.524
I 0.164 0.869 0.068
I 0.415 0.614 0.346
I 0.164 0.905 0.445
I 0.077 0.279 0.383
I 0.409 0.977 0.257
I 0.161 0.597 0.540
I 0.410 0.882 0.645
I 0.147 0.225 0.655
I 0.192 0.305 0.215
I 0.410 0.573 0.731
I 0.160 0.861 0.843
I 0.427 0.176 0.987
I 0.288 0.185 0.792
Sr has 7 or 8 I at 3.28–3.85 Å; Mn has 6 I at 2.82–3.05 Å; Ag has 4 I at 2.75–3.11 Å; I–I contacts of 2.78–3.21 Å.

The relaxation of S13 on the coarser k-mesh, printed by the script:
step    energy/eV  volume/Å³  force/(eV/Å)  pressure/GPa  cycles
   1  -1107.45235   1704.771        0.4359         0.561      26
   2  -1107.44187   1739.049        0.4314         0.236      19
   3  -1107.56952   1712.564        0.2365         0.249      15
   4  -1107.59682   1714.363        0.1259         0.116      17
   5  -1107.60593   1726.834        0.1093        -0.096      17
   6  -1107.61429   1724.885        0.0395        -0.041      15
   7  -1107.61454   1718.245        0.0274         0.057      14
   8  -1107.61641   1721.778        0.0101         0.028      16

VASP's OSZICAR for S13, on the final 3×2×2 k-mesh:
       N       E                     dE             d eps       ncg     rms          rms(c)
DAV:   1     0.666196141856E+04    0.66620E+04   -0.22400E+05 10716   0.166E+03
DAV:   2     0.136760776266E+03   -0.65252E+04   -0.62009E+04 14352   0.752E+02
DAV:   3    -0.103765197400E+04   -0.11744E+04   -0.11019E+04 18960   0.372E+02
DAV:   4    -0.123113136807E+04   -0.19348E+03   -0.17715E+03 18912   0.156E+02
DAV:   5    -0.127327219393E+04   -0.42141E+02   -0.39032E+02 19056   0.876E+01
DAV:   6    -0.128451551614E+04   -0.11243E+02   -0.10765E+02 19152   0.406E+01    0.596E+01
DAV:   7    -0.111293079225E+04    0.17158E+03   -0.29063E+02 16632   0.104E+02    0.635E+01
DAV:   8    -0.110282609648E+04    0.10105E+02   -0.12466E+02 17760   0.137E+02    0.378E+01
DAV:   9    -0.110530974949E+04   -0.24837E+01   -0.18201E+01 18180   0.170E+01    0.286E+01
DAV:  10    -0.110730363719E+04   -0.19939E+01   -0.53613E+00 16800   0.179E+01    0.169E+01
DAV:  11    -0.110716724913E+04    0.13639E+00   -0.93170E+00 16416   0.304E+01    0.829E+00
DAV:  12    -0.110772914682E+04   -0.56190E+00   -0.34057E+00 17484   0.903E+00    0.620E+00
DAV:  13    -0.110776281370E+04   -0.33667E-01   -0.21538E-01 19032   0.294E+00    0.600E+00
DAV:  14    -0.110776130226E+04    0.15114E-02   -0.17396E-02 18180   0.164E+00    0.533E+00
DAV:  15    -0.110775353735E+04    0.77649E-02   -0.28395E-01 16392   0.552E+00    0.171E+00
DAV:  16    -0.110776747487E+04   -0.13938E-01   -0.12456E-01 18276   0.197E+00    0.155E+00
DAV:  17    -0.110776142757E+04    0.60473E-02   -0.14044E-02 16740   0.122E+00    0.108E+00
DAV:  18    -0.110776029140E+04    0.11362E-02   -0.16796E-02 17868   0.937E-01    0.689E-01
DAV:  19    -0.110775858515E+04    0.17062E-02   -0.38260E-03 16800   0.912E-01    0.424E-01
DAV:  20    -0.110775632145E+04    0.22637E-02   -0.65175E-03 17160   0.882E-01    0.228E-01
DAV:  21    -0.110775645065E+04   -0.12920E-03   -0.41010E-03 17484   0.278E-01    0.266E-01
DAV:  22    -0.110775626921E+04    0.18145E-03   -0.40391E-04 16668   0.971E-02    0.200E-01
DAV:  23    -0.110775619155E+04    0.77656E-04   -0.21866E-04 15312   0.109E-01    0.987E-02
DAV:  24    -0.110775606224E+04    0.12931E-03   -0.30805E-04 16668   0.795E-02    0.561E-02
DAV:  25    -0.110775605749E+04    0.47464E-05   -0.72758E-05 10320   0.472E-02
   1 F= -.11077561E+04 E0= -.11077561E+04  d E =-.159602E-18  mag=    20.0052

S16, as DFT relaxed it:
P1; a 4.415, b 11.117, c 17.635, α 83.5, β 89.7, γ 89.0
Sr 0.672 0.755 0.753
Sr 0.169 0.730 0.061
Mn 0.183 0.756 0.508
Mn 0.700 0.736 0.309
Ag 0.165 0.364 0.855
Ag 0.444 0.111 0.880
Ag 0.536 0.123 0.638
Ag 0.909 0.394 0.193
I 0.672 0.514 0.059
I 0.176 0.608 0.873
I 0.253 0.248 0.428
I 0.659 0.875 0.938
I 0.181 0.615 0.651
I 0.670 0.910 0.556
I 0.023 0.278 0.576
I 0.164 0.982 0.751
I 0.688 0.604 0.456
I 0.181 0.886 0.359
I 0.592 0.207 0.282
I 0.668 0.294 0.768
I 0.191 0.579 0.261
I 0.675 0.871 0.164
I 0.992 0.196 0.983
I 0.268 0.198 0.134
Sr has 8 I at 3.25–3.73 Å; Mn has 6 I at 2.81–3.05 Å; Ag has 4 or 5 I at 2.77–3.25 Å; I–I contacts of 2.85–3.04 Å.

The relaxation of S16 on the coarser k-mesh, printed by the script:
step   energy/eV  volume/Å³  force/(eV/Å)  pressure/GPa  cycles
   1  -553.64131    848.064        0.2061         0.611      28
   2  -553.65803    865.126        0.2063         0.246      18
   3  -553.71104    862.921        0.1046         0.102      15
   4  -553.72151    860.396        0.0717         0.046      16
   5   -553.7238    862.886        0.0809        -0.043      14
   6  -553.72836    864.275        0.0467        -0.036      14
   7  -553.73056    862.104         0.044        -0.012      17
   8  -553.73211    862.109        0.0095        -0.015      15
   9  -553.87003    862.109        0.0954        -0.055      26
  10  -553.85217    844.973         0.107          0.35      17
  11  -553.88811    859.821         0.039         0.028      17

VASP's OSZICAR for S16, on the final 5×2×2 k-mesh:
       N       E                     dE             d eps       ncg     rms          rms(c)
DAV:   1     0.231741634762E+04    0.23174E+04   -0.12452E+05 10680   0.166E+03
DAV:   2    -0.248937544705E+03   -0.25664E+04   -0.24340E+04 12690   0.696E+02
DAV:   3    -0.602041365895E+03   -0.35310E+03   -0.33635E+03 13515   0.236E+02
DAV:   4    -0.638860224009E+03   -0.36819E+02   -0.34720E+02 12165   0.639E+01
DAV:   5    -0.643592419965E+03   -0.47322E+01   -0.45991E+01 13890   0.252E+01
DAV:   6    -0.644178236119E+03   -0.58582E+00   -0.57645E+00  9915   0.642E+00    0.418E+01
DAV:   7    -0.560417083680E+03    0.83761E+02   -0.13872E+02 12225   0.983E+01    0.538E+01
DAV:   8    -0.551436783246E+03    0.89803E+01   -0.66115E+01 13200   0.134E+02    0.267E+01
DAV:   9    -0.552668517675E+03   -0.12317E+01   -0.72287E+00 12720   0.135E+01    0.209E+01
DAV:  10    -0.553898887520E+03   -0.12304E+01   -0.24765E+00 12420   0.154E+01    0.119E+01
DAV:  11    -0.553749616253E+03    0.14927E+00   -0.35892E+00 12660   0.232E+01    0.533E+00
DAV:  12    -0.553870876275E+03   -0.12126E+00   -0.11326E+00 12975   0.709E+00    0.486E+00
DAV:  13    -0.553877427530E+03   -0.65513E-02   -0.60744E-02 13665   0.143E+00    0.464E+00
DAV:  14    -0.553885928834E+03   -0.85013E-02   -0.36364E-02 12990   0.226E+00    0.286E+00
DAV:  15    -0.553890081382E+03   -0.41525E-02   -0.10476E-01 12900   0.334E+00    0.129E+00
DAV:  16    -0.553890502109E+03   -0.42073E-03   -0.32322E-02 13065   0.190E+00    0.754E-01
DAV:  17    -0.553890059918E+03    0.44219E-03   -0.47034E-03 13710   0.482E-01    0.589E-01
DAV:  18    -0.553889234078E+03    0.82584E-03   -0.18372E-03 13005   0.616E-01    0.437E-01
DAV:  19    -0.553887866852E+03    0.13672E-02   -0.55560E-03 13230   0.126E+00    0.274E-01
DAV:  20    -0.553888029927E+03   -0.16307E-03   -0.22620E-03 12525   0.290E-01    0.209E-01
DAV:  21    -0.553888009505E+03    0.20422E-04   -0.21274E-04 12930   0.162E-01    0.144E-01
DAV:  22    -0.553888093647E+03   -0.84142E-04   -0.29057E-04 12765   0.265E-01    0.711E-02
DAV:  23    -0.553888097786E+03   -0.41388E-05   -0.10336E-04 11640   0.113E-01    0.474E-02
DAV:  24    -0.553888103023E+03   -0.52372E-05   -0.23800E-05  7770   0.827E-02
   1 F= -.55388810E+03 E0= -.55388810E+03  d E =-.965812E-80  mag=    10.0008

S17, as DFT relaxed it:
P1; a 4.487, b 11.041, c 17.554, α 83.6, β 89.7, γ 89.0
Sr 0.656 0.763 0.758
Sr 0.158 0.735 0.065
Mn 0.175 0.761 0.513
Mn 0.691 0.737 0.314
Ag 0.151 0.373 0.852
Ag 0.420 0.119 0.880
Ag 0.525 0.131 0.640
Ag 0.911 0.396 0.195
I 0.662 0.520 0.063
I 0.161 0.616 0.877
I 0.268 0.249 0.427
I 0.642 0.883 0.942
I 0.165 0.621 0.656
I 0.657 0.915 0.562
I 0.029 0.282 0.573
I 0.148 0.988 0.754
I 0.672 0.607 0.461
I 0.165 0.889 0.364
I 0.609 0.203 0.282
I 0.652 0.301 0.768
I 0.178 0.582 0.265
I 0.667 0.872 0.170
I 0.989 0.206 0.985
I 0.273 0.201 0.135
Sr has 8 I at 3.25–3.72 Å; Mn has 6 I at 2.79–3.07 Å; Ag has 4 or 5 I at 2.77–3.37 Å; I–I contacts of 2.84–3.05 Å.

The relaxation of S17 on the coarser k-mesh, printed by the script:
step   energy/eV  volume/Å³  force/(eV/Å)  pressure/GPa  cycles
   1  -553.60086    851.291        0.1665         0.606      29
   2  -553.62804    868.426         0.172         0.203      16
   3  -553.66838    868.047        0.0994          0.08      15
   4  -553.67546    867.292        0.0923          0.06      15
   5  -553.68231    867.887        0.0624        -0.019      14
   6  -553.68654     868.33        0.1019        -0.057      14
   7  -553.68938    868.621        0.0464        -0.006      13
   8  -553.69364    867.944        0.0487        -0.002      16
   9  -553.69915    866.481        0.0346         0.025      15
  10  -553.85397    866.481        0.0907        -0.017      27
  11  -553.83755    849.254        0.0931         0.361      17
  12  -553.87608    863.608         0.038         0.047      13
  13  -553.67976    863.608        0.1354         0.082      29
  14  -553.66604    880.986        0.1275        -0.272      15
  15  -553.70905    863.976        0.0521         0.021      15
  16  -553.71821    864.101        0.0338         -0.02      15
  17  -553.72612    864.054        0.0349         -0.06      14

VASP's OSZICAR for S17, on the final 5×2×2 k-mesh:
       N       E                     dE             d eps       ncg     rms          rms(c)
DAV:   1     0.234016897766E+04    0.23402E+04   -0.12417E+05 10590   0.166E+03
DAV:   2    -0.241341674442E+03   -0.25815E+04   -0.24465E+04 12735   0.704E+02
DAV:   3    -0.601074418229E+03   -0.35973E+03   -0.34402E+03 13470   0.238E+02
DAV:   4    -0.638749874289E+03   -0.37675E+02   -0.35370E+02 12270   0.649E+01
DAV:   5    -0.643566211010E+03   -0.48163E+01   -0.46838E+01 13785   0.248E+01
DAV:   6    -0.644102251248E+03   -0.53604E+00   -0.52595E+00  9870   0.627E+00    0.418E+01
DAV:   7    -0.560205234715E+03    0.83897E+02   -0.13259E+02 12240   0.988E+01    0.534E+01
DAV:   8    -0.551433139405E+03    0.87721E+01   -0.67815E+01 13215   0.134E+02    0.271E+01
DAV:   9    -0.552701496732E+03   -0.12684E+01   -0.70871E+00 12570   0.133E+01    0.208E+01
DAV:  10    -0.553813043871E+03   -0.11115E+01   -0.25962E+00 12150   0.156E+01    0.118E+01
DAV:  11    -0.553694712717E+03    0.11833E+00   -0.40165E+00 12930   0.251E+01    0.508E+00
DAV:  12    -0.553848596119E+03   -0.15388E+00   -0.10737E+00 12285   0.450E+00    0.475E+00
DAV:  13    -0.553854527884E+03   -0.59318E-02   -0.57461E-02 13365   0.123E+00    0.468E+00
DAV:  14    -0.553864050753E+03   -0.95229E-02   -0.33905E-02 12570   0.259E+00    0.333E+00
DAV:  15    -0.553864471496E+03   -0.42074E-03   -0.14963E-01 12870   0.408E+00    0.236E+00
DAV:  16    -0.553874983669E+03   -0.10512E-01   -0.45908E-02 12630   0.152E+00    0.177E+00
DAV:  17    -0.553871500911E+03    0.34828E-02   -0.67255E-03 12945   0.910E-01    0.132E+00
DAV:  18    -0.553869880630E+03    0.16203E-02   -0.17037E-02 12315   0.139E+00    0.595E-01
DAV:  19    -0.553869785293E+03    0.95338E-04   -0.47274E-03 13350   0.451E-01    0.302E-01
DAV:  20    -0.553869393636E+03    0.39166E-03   -0.15738E-03 13110   0.430E-01    0.273E-01
DAV:  21    -0.553869284586E+03    0.10905E-03   -0.15078E-03 12975   0.342E-01    0.147E-01
DAV:  22    -0.553869199811E+03    0.84775E-04   -0.71922E-04 13155   0.158E-01    0.763E-02
DAV:  23    -0.553869141452E+03    0.58359E-04   -0.14139E-04 12705   0.118E-01    0.720E-02
DAV:  24    -0.553869139173E+03    0.22787E-05   -0.16124E-04 11985   0.753E-02    0.559E-02
DAV:  25    -0.553869141880E+03   -0.27068E-05   -0.19230E-05  6855   0.315E-02
   1 F= -.55386914E+03 E0= -.55386914E+03  d E =-.234184E-13  mag=    10.0003

S20, as DFT relaxed it:
P1; a 4.415, b 11.117, c 17.636, α 83.4, β 89.7, γ 89.1
Sr 0.615 0.750 0.755
Sr 0.113 0.724 0.063
Mn 0.119 0.751 0.510
Mn 0.641 0.731 0.310
Ag 0.115 0.359 0.856
Ag 0.390 0.105 0.881
Ag 0.486 0.118 0.639
Ag 0.858 0.388 0.193
I 0.614 0.508 0.060
I 0.119 0.603 0.874
I 0.202 0.243 0.429
I 0.603 0.870 0.939
I 0.123 0.610 0.652
I 0.611 0.905 0.558
I 0.973 0.273 0.577
I 0.109 0.977 0.752
I 0.628 0.599 0.458
I 0.123 0.881 0.360
I 0.540 0.201 0.284
I 0.616 0.289 0.769
I 0.132 0.574 0.263
I 0.619 0.865 0.165
I 0.938 0.190 0.985
I 0.214 0.192 0.136
Sr has 8 I at 3.25–3.73 Å; Mn has 6 I at 2.81–3.05 Å; Ag has 4 or 5 I at 2.77–3.26 Å; I–I contacts of 2.85–3.04 Å.

The relaxation of S20 on the coarser k-mesh, printed by the script:
step   energy/eV  volume/Å³  force/(eV/Å)  pressure/GPa  cycles
   1  -553.62053    849.944        0.1809         0.611      27
   2  -553.64317    867.047        0.1733         0.221      17
   3  -553.69043    865.892        0.0843         0.104      15
   4  -553.70332    864.494        0.0689         0.054      16
   5  -553.71118    864.138        0.0868        -0.037      16
   6   -553.7179    864.175        0.0953          -0.1      15
   7  -553.72241    864.743        0.1006        -0.083      15
   8  -553.72785     862.34        0.0954         0.001      14
   9  -553.72719    861.575        0.0469          0.04      14
  10  -553.72958    861.408        0.0558        -0.005      15
  11  -553.73157    861.966        0.0318         0.052      12
  12  -553.86939    861.966        0.0815        -0.045      29
  13  -553.85175    844.832        0.0935         0.353      17
  14  -553.88715    859.971        0.0393         0.021      15

VASP's OSZICAR for S20, on the final 5×2×2 k-mesh:
       N       E                     dE             d eps       ncg     rms          rms(c)
DAV:   1     0.234264457999E+04    0.23426E+04   -0.12402E+05 10560   0.166E+03
DAV:   2    -0.240544612430E+03   -0.25832E+04   -0.24479E+04 12630   0.705E+02
DAV:   3    -0.601443391236E+03   -0.36090E+03   -0.34448E+03 13530   0.238E+02
DAV:   4    -0.638808344157E+03   -0.37365E+02   -0.35270E+02 12240   0.646E+01
DAV:   5    -0.643612063654E+03   -0.48037E+01   -0.46682E+01 13770   0.251E+01
DAV:   6    -0.644170484936E+03   -0.55842E+00   -0.54918E+00  9825   0.642E+00    0.418E+01
DAV:   7    -0.560419613865E+03    0.83751E+02   -0.13866E+02 12240   0.983E+01    0.541E+01
DAV:   8    -0.551419123720E+03    0.90005E+01   -0.65840E+01 13260   0.134E+02    0.267E+01
DAV:   9    -0.552663965902E+03   -0.12448E+01   -0.72421E+00 12720   0.135E+01    0.209E+01
DAV:  10    -0.553900800318E+03   -0.12368E+01   -0.24736E+00 12375   0.155E+01    0.119E+01
DAV:  11    -0.553737602017E+03    0.16320E+00   -0.36749E+00 12660   0.234E+01    0.539E+00
DAV:  12    -0.553878502749E+03   -0.14090E+00   -0.11700E+00 13020   0.743E+00    0.469E+00
DAV:  13    -0.553883492462E+03   -0.49897E-02   -0.63706E-02 13515   0.139E+00    0.452E+00
DAV:  14    -0.553888599853E+03   -0.51074E-02   -0.21965E-02 12990   0.179E+00    0.329E+00
DAV:  15    -0.553887802422E+03    0.79743E-03   -0.12285E-01 12870   0.441E+00    0.160E+00
DAV:  16    -0.553891640204E+03   -0.38378E-02   -0.44356E-02 12675   0.155E+00    0.115E+00
DAV:  17    -0.553889390568E+03    0.22496E-02   -0.54167E-03 13110   0.101E+00    0.875E-01
DAV:  18    -0.553887747842E+03    0.16427E-02   -0.11320E-02 12750   0.153E+00    0.494E-01
DAV:  19    -0.553887568724E+03    0.17912E-03   -0.40346E-03 13815   0.455E-01    0.252E-01
DAV:  20    -0.553887163143E+03    0.40558E-03   -0.85897E-04 13080   0.339E-01    0.215E-01
DAV:  21    -0.553887187040E+03   -0.23898E-04   -0.12301E-03 12570   0.401E-01    0.115E-01
DAV:  22    -0.553887141101E+03    0.45940E-04   -0.42957E-04 13215   0.108E-01    0.550E-02
DAV:  23    -0.553887127138E+03    0.13962E-04   -0.61540E-05 11055   0.871E-02    0.420E-02
DAV:  24    -0.553887120540E+03    0.65984E-05   -0.72971E-05 10695   0.627E-02    0.353E-02
DAV:  25    -0.553887119497E+03    0.10428E-05   -0.11809E-05  6150   0.314E-02
   1 F= -.55388712E+03 E0= -.55388712E+03  d E =-.318096E-12  mag=     9.9994
